# Phonons of F1-1 in DFT: K7Na7Tl7Ag7Hg8O18

Calculated with VASP (r²SCAN+rVV10) and phonopy.

## The displacements

| Run | Atom | Displacement (Å) | Energy above the undisplaced cell (meV) | Restoring force over displacement (eV/Å²) | Electronic steps |
| --- | --- | --- | --- | --- | --- |
| 1 | O 1 | 0.0200 −0.0000 −0.0001 | 3.79 | 18.177 | 10 |
| 2 | O 1 | 0.0026 0.0198 −0.0000 | 0.25 | 1.803 | 10 |
| 3 | O 1 | 0.0027 0.0063 0.0188 | 0.94 | 4.975 | 10 |
| 4 | O 2 | 0.0200 −0.0000 −0.0001 | 0.94 | 4.501 | 10 |
| 5 | O 2 | 0.0026 0.0198 −0.0000 | 1.98 | 10.317 | 10 |
| 6 | O 2 | 0.0027 0.0063 0.0188 | 1.84 | 9.350 | 10 |
| 7 | O 3 | 0.0200 −0.0000 −0.0001 | 1.08 | 5.437 | 10 |
| 8 | O 3 | 0.0026 0.0198 −0.0000 | 1.76 | 8.469 | 10 |
| 9 | O 3 | 0.0027 0.0063 0.0188 | 1.57 | 7.192 | 10 |
| 10 | O 4 | 0.0200 −0.0000 −0.0001 | 0.87 | 4.033 | 10 |
| 11 | O 4 | 0.0026 0.0198 −0.0000 | 0.43 | 2.699 | 10 |
| 12 | O 4 | 0.0027 0.0063 0.0188 | 1.65 | 8.718 | 10 |
| 13 | O 5 | 0.0200 −0.0000 −0.0001 | 1.18 | 5.748 | 10 |
| 14 | O 5 | 0.0026 0.0198 −0.0000 | 2.09 | 9.595 | 10 |
| 15 | O 5 | 0.0027 0.0063 0.0188 | 1.75 | 8.619 | 10 |
| 16 | O 6 | 0.0200 −0.0000 −0.0001 | 0.96 | 5.209 | 10 |
| 17 | O 6 | 0.0026 0.0198 −0.0000 | 1.42 | 7.013 | 10 |
| 18 | O 6 | 0.0027 0.0063 0.0188 | 0.56 | 2.664 | 10 |
| 19 | O 7 | 0.0200 −0.0000 −0.0001 | 0.72 | 3.062 | 10 |
| 20 | O 7 | 0.0026 0.0198 −0.0000 | 2.21 | 11.693 | 10 |
| 21 | O 7 | 0.0027 0.0063 0.0188 | 2.00 | 10.067 | 10 |
| 22 | O 8 | 0.0200 −0.0000 −0.0001 | 0.59 | 4.431 | 10 |
| 23 | O 8 | 0.0026 0.0198 −0.0000 | 1.96 | 10.190 | 10 |
| 24 | O 8 | 0.0027 0.0063 0.0188 | 1.42 | 7.827 | 10 |
| 25 | O 9 | 0.0200 −0.0000 −0.0001 | 0.77 | 4.018 | 10 |
| 26 | O 9 | 0.0026 0.0198 −0.0000 | 2.04 | 10.063 | 10 |
| 27 | O 9 | 0.0027 0.0063 0.0188 | 1.11 | 5.080 | 10 |
| 28 | O 10 | 0.0200 −0.0000 −0.0001 | 0.87 | 4.207 | 10 |
| 29 | O 10 | 0.0026 0.0198 −0.0000 | 2.57 | 13.095 | 10 |
| 30 | O 10 | 0.0027 0.0063 0.0188 | 1.43 | 6.787 | 10 |
| 31 | O 11 | 0.0200 −0.0000 −0.0001 | 0.84 | 3.464 | 10 |
| 32 | O 11 | 0.0026 0.0198 −0.0000 | 2.75 | 13.427 | 10 |
| 33 | O 11 | 0.0027 0.0063 0.0188 | 1.38 | 6.531 | 10 |
| 34 | O 12 | 0.0200 −0.0000 −0.0001 | 1.22 | 5.141 | 10 |
| 35 | O 12 | 0.0026 0.0198 −0.0000 | 1.84 | 9.248 | 10 |
| 36 | O 12 | 0.0027 0.0063 0.0188 | 0.91 | 6.203 | 10 |
| 37 | O 13 | 0.0200 −0.0000 −0.0001 | 1.62 | 8.381 | 10 |
| 38 | O 13 | 0.0026 0.0198 −0.0000 | 0.64 | 2.916 | 10 |
| 39 | O 13 | 0.0027 0.0063 0.0188 | 0.79 | 4.241 | 10 |
| 40 | O 14 | 0.0200 −0.0000 −0.0001 | 1.22 | 6.021 | 10 |
| 41 | O 14 | 0.0026 0.0198 −0.0000 | 1.70 | 8.029 | 10 |
| 42 | O 14 | 0.0027 0.0063 0.0188 | 0.97 | 5.281 | 10 |
| 43 | O 15 | 0.0200 −0.0000 −0.0001 | 0.72 | 4.688 | 10 |
| 44 | O 15 | 0.0026 0.0198 −0.0000 | 1.93 | 9.896 | 10 |
| 45 | O 15 | 0.0027 0.0063 0.0188 | 1.93 | 9.760 | 10 |
| 46 | O 16 | 0.0200 −0.0000 −0.0001 | 2.00 | 9.754 | 10 |
| 47 | O 16 | 0.0026 0.0198 −0.0000 | 1.22 | 5.664 | 10 |
| 48 | O 16 | 0.0027 0.0063 0.0188 | 0.55 | 3.120 | 10 |
| 49 | O 17 | 0.0200 −0.0000 −0.0001 | 3.97 | 20.230 | 10 |
| 50 | O 17 | 0.0026 0.0198 −0.0000 | 0.90 | 4.550 | 10 |
| 51 | O 17 | 0.0027 0.0063 0.0188 | 0.91 | 4.735 | 10 |
| 52 | O 18 | 0.0200 −0.0000 −0.0001 | 1.72 | 7.921 | 10 |
| 53 | O 18 | 0.0026 0.0198 −0.0000 | 1.49 | 7.750 | 10 |
| 54 | O 18 | 0.0027 0.0063 0.0188 | 1.10 | 5.243 | 10 |
| 55 | Na 19 | 0.0200 −0.0000 −0.0001 | 0.96 | 5.444 | 10 |
| 56 | Na 19 | 0.0026 0.0198 −0.0000 | 0.87 | 4.364 | 10 |
| 57 | Na 19 | 0.0027 0.0063 0.0188 | 0.84 | 3.286 | 10 |
| 58 | Na 20 | 0.0200 −0.0000 −0.0001 | 0.72 | 2.647 | 10 |
| 59 | Na 20 | 0.0026 0.0198 −0.0000 | 1.04 | 5.358 | 10 |
| 60 | Na 20 | 0.0027 0.0063 0.0188 | 1.48 | 5.933 | 10 |
| 61 | Na 21 | 0.0200 −0.0000 −0.0001 | 0.94 | 5.188 | 10 |
| 62 | Na 21 | 0.0026 0.0198 −0.0000 | 1.02 | 5.176 | 10 |
| 63 | Na 21 | 0.0027 0.0063 0.0188 | 1.02 | 4.517 | 10 |
| 64 | Na 22 | 0.0200 −0.0000 −0.0001 | 0.97 | 5.889 | 10 |
| 65 | Na 22 | 0.0026 0.0198 −0.0000 | 0.76 | 3.915 | 10 |
| 66 | Na 22 | 0.0027 0.0063 0.0188 | 0.68 | 2.944 | 10 |
| 67 | Na 23 | 0.0200 −0.0000 −0.0001 | 0.98 | 4.377 | 10 |
| 68 | Na 23 | 0.0026 0.0198 −0.0000 | 0.52 | 2.426 | 10 |
| 69 | Na 23 | 0.0027 0.0063 0.0188 | 0.39 | 3.837 | 10 |
| 70 | Na 24 | 0.0200 −0.0000 −0.0001 | 0.95 | 4.159 | 10 |
| 71 | Na 24 | 0.0026 0.0198 −0.0000 | 1.18 | 4.382 | 10 |
| 72 | Na 24 | 0.0027 0.0063 0.0188 | 0.97 | 4.799 | 10 |
| 73 | Na 25 | 0.0200 −0.0000 −0.0001 | 0.73 | 3.353 | 10 |
| 74 | Na 25 | 0.0026 0.0198 −0.0000 | 0.82 | 4.843 | 10 |
| 75 | Na 25 | 0.0027 0.0063 0.0188 | 0.74 | 3.429 | 10 |
| 76 | K 26 | 0.0200 −0.0000 −0.0001 | 0.28 | 1.514 | 10 |
| 77 | K 26 | 0.0026 0.0198 −0.0000 | 0.69 | 3.646 | 10 |
| 78 | K 26 | 0.0027 0.0063 0.0188 | 0.68 | 3.559 | 10 |
| 79 | K 27 | 0.0200 −0.0000 −0.0001 | 0.58 | 2.893 | 10 |
| 80 | K 27 | 0.0026 0.0198 −0.0000 | 0.57 | 2.578 | 10 |
| 81 | K 27 | 0.0027 0.0063 0.0188 | 0.53 | 2.568 | 10 |
| 82 | K 28 | 0.0200 −0.0000 −0.0001 | 0.71 | 3.249 | 10 |
| 83 | K 28 | 0.0026 0.0198 −0.0000 | 0.64 | 3.070 | 10 |
| 84 | K 28 | 0.0027 0.0063 0.0188 | 0.41 | 2.206 | 10 |
| 85 | K 29 | 0.0200 −0.0000 −0.0001 | 0.58 | 2.842 | 10 |
| 86 | K 29 | 0.0026 0.0198 −0.0000 | 0.45 | 2.368 | 10 |
| 87 | K 29 | 0.0027 0.0063 0.0188 | 0.62 | 2.581 | 10 |
| 88 | K 30 | 0.0200 −0.0000 −0.0001 | 0.46 | 2.793 | 10 |
| 89 | K 30 | 0.0026 0.0198 −0.0000 | 0.60 | 2.971 | 10 |
| 90 | K 30 | 0.0027 0.0063 0.0188 | 0.42 | 2.041 | 10 |
| 91 | K 31 | 0.0200 −0.0000 −0.0001 | 0.71 | 3.670 | 10 |
| 92 | K 31 | 0.0026 0.0198 −0.0000 | 0.96 | 4.751 | 10 |
| 93 | K 31 | 0.0027 0.0063 0.0188 | 0.78 | 4.007 | 10 |
| 94 | K 32 | 0.0200 −0.0000 −0.0001 | 0.32 | 1.723 | 10 |
| 95 | K 32 | 0.0026 0.0198 −0.0000 | 0.55 | 2.861 | 10 |
| 96 | K 32 | 0.0027 0.0063 0.0188 | 0.35 | 1.943 | 10 |
| 97 | Ag 33 | 0.0200 −0.0000 −0.0001 | 1.23 | 6.329 | 10 |
| 98 | Ag 33 | 0.0026 0.0198 −0.0000 | 0.98 | 4.644 | 10 |
| 99 | Ag 33 | 0.0027 0.0063 0.0188 | 0.91 | 4.279 | 10 |
| 100 | Ag 34 | 0.0200 −0.0000 −0.0001 | 0.66 | 3.117 | 10 |
| 101 | Ag 34 | 0.0026 0.0198 −0.0000 | 1.38 | 6.492 | 10 |
| 102 | Ag 34 | 0.0027 0.0063 0.0188 | 0.42 | 2.569 | 10 |
| 103 | Ag 35 | 0.0200 −0.0000 −0.0001 | 1.36 | 6.638 | 10 |
| 104 | Ag 35 | 0.0026 0.0198 −0.0000 | 0.47 | 2.210 | 10 |
| 105 | Ag 35 | 0.0027 0.0063 0.0188 | 0.60 | 3.231 | 10 |
| 106 | Ag 36 | 0.0200 −0.0000 −0.0001 | 0.75 | 3.716 | 10 |
| 107 | Ag 36 | 0.0026 0.0198 −0.0000 | 1.37 | 7.590 | 10 |
| 108 | Ag 36 | 0.0027 0.0063 0.0188 | 0.69 | 3.401 | 10 |
| 109 | Ag 37 | 0.0200 −0.0000 −0.0001 | 0.72 | 3.541 | 10 |
| 110 | Ag 37 | 0.0026 0.0198 −0.0000 | 1.34 | 6.041 | 10 |
| 111 | Ag 37 | 0.0027 0.0063 0.0188 | 1.70 | 8.078 | 10 |
| 112 | Ag 38 | 0.0200 −0.0000 −0.0001 | 1.21 | 5.780 | 10 |
| 113 | Ag 38 | 0.0026 0.0198 −0.0000 | 0.97 | 4.758 | 10 |
| 114 | Ag 38 | 0.0027 0.0063 0.0188 | 1.02 | 4.948 | 10 |
| 115 | Ag 39 | 0.0200 −0.0000 −0.0001 | 0.96 | 4.904 | 10 |
| 116 | Ag 39 | 0.0026 0.0198 −0.0000 | 0.70 | 3.900 | 10 |
| 117 | Ag 39 | 0.0027 0.0063 0.0188 | 0.91 | 4.859 | 10 |
| 118 | Hg 40 | 0.0200 −0.0000 −0.0001 | 7.26 | 36.644 | 10 |
| 119 | Hg 40 | 0.0026 0.0198 −0.0000 | 1.22 | 6.089 | 10 |
| 120 | Hg 40 | 0.0027 0.0063 0.0188 | 1.28 | 5.537 | 10 |
| 121 | Hg 41 | 0.0200 −0.0000 −0.0001 | 1.27 | 6.322 | 10 |
| 122 | Hg 41 | 0.0026 0.0198 −0.0000 | 3.52 | 18.000 | 10 |
| 123 | Hg 41 | 0.0027 0.0063 0.0188 | 2.36 | 10.482 | 10 |
| 124 | Hg 42 | 0.0200 −0.0000 −0.0001 | 0.28 | 2.137 | 10 |
| 125 | Hg 42 | 0.0026 0.0198 −0.0000 | 1.86 | 10.236 | 10 |
| 126 | Hg 42 | 0.0027 0.0063 0.0188 | 2.45 | 12.619 | 10 |
| 127 | Hg 43 | 0.0200 −0.0000 −0.0001 | 0.32 | 1.793 | 10 |
| 128 | Hg 43 | 0.0026 0.0198 −0.0000 | 0.42 | 1.901 | 10 |
| 129 | Hg 43 | 0.0027 0.0063 0.0188 | 0.49 | 2.362 | 10 |
| 130 | Hg 44 | 0.0200 −0.0000 −0.0001 | 1.11 | 5.432 | 10 |
| 131 | Hg 44 | 0.0026 0.0198 −0.0000 | 5.30 | 26.414 | 12 |
| 132 | Hg 44 | 0.0027 0.0063 0.0188 | 2.34 | 10.635 | 10 |
| 133 | Hg 45 | 0.0200 −0.0000 −0.0001 | 0.52 | 2.233 | 10 |
| 134 | Hg 45 | 0.0026 0.0198 −0.0000 | 0.51 | 2.533 | 10 |
| 135 | Hg 45 | 0.0027 0.0063 0.0188 | 0.53 | 2.612 | 10 |
| 136 | Hg 46 | 0.0200 −0.0000 −0.0001 | 0.63 | 3.110 | 10 |
| 137 | Hg 46 | 0.0026 0.0198 −0.0000 | 0.36 | 2.022 | 10 |
| 138 | Hg 46 | 0.0027 0.0063 0.0188 | 0.86 | 4.035 | 10 |
| 139 | Hg 47 | 0.0200 −0.0000 −0.0001 | 0.60 | 4.052 | 10 |
| 140 | Hg 47 | 0.0026 0.0198 −0.0000 | 4.16 | 20.281 | 10 |
| 141 | Hg 47 | 0.0027 0.0063 0.0188 | 3.79 | 18.658 | 10 |
| 142 | Tl 48 | 0.0200 −0.0000 −0.0001 | 1.74 | 8.368 | 10 |
| 143 | Tl 48 | 0.0026 0.0198 −0.0000 | 2.66 | 13.325 | 10 |
| 144 | Tl 48 | 0.0027 0.0063 0.0188 | 1.26 | 6.139 | 10 |
| 145 | Tl 49 | 0.0200 −0.0000 −0.0001 | 1.24 | 7.291 | 10 |
| 146 | Tl 49 | 0.0026 0.0198 −0.0000 | 3.19 | 15.569 | 10 |
| 147 | Tl 49 | 0.0027 0.0063 0.0188 | 1.57 | 7.942 | 10 |
| 148 | Tl 50 | 0.0200 −0.0000 −0.0001 | 2.56 | 12.723 | 10 |
| 149 | Tl 50 | 0.0026 0.0198 −0.0000 | 1.47 | 7.934 | 10 |
| 150 | Tl 50 | 0.0027 0.0063 0.0188 | 1.63 | 8.163 | 10 |
| 151 | Tl 51 | 0.0200 −0.0000 −0.0001 | 1.43 | 7.376 | 10 |
| 152 | Tl 51 | 0.0026 0.0198 −0.0000 | 1.89 | 9.629 | 10 |
| 153 | Tl 51 | 0.0027 0.0063 0.0188 | 2.26 | 11.448 | 10 |
| 154 | Tl 52 | 0.0200 −0.0000 −0.0001 | 1.25 | 5.946 | 10 |
| 155 | Tl 52 | 0.0026 0.0198 −0.0000 | 1.27 | 6.603 | 12 |
| 156 | Tl 52 | 0.0027 0.0063 0.0188 | 1.00 | 5.415 | 10 |
| 157 | Tl 53 | 0.0200 −0.0000 −0.0001 | 0.97 | 4.366 | 10 |
| 158 | Tl 53 | 0.0026 0.0198 −0.0000 | 2.29 | 11.498 | 10 |
| 159 | Tl 53 | 0.0027 0.0063 0.0188 | 1.92 | 9.827 | 10 |
| 160 | Tl 54 | 0.0200 −0.0000 −0.0001 | 1.50 | 7.660 | 10 |
| 161 | Tl 54 | 0.0026 0.0198 −0.0000 | 2.09 | 10.080 | 10 |
| 162 | Tl 54 | 0.0027 0.0063 0.0188 | 1.80 | 9.061 | 10 |
| 163 | O 1 | −0.0200 0.0000 0.0001 | 3.78 | 19.730 | 10 |
| 164 | O 1 | −0.0026 −0.0198 0.0000 | 0.48 | 1.857 | 10 |
| 165 | O 1 | −0.0027 −0.0063 −0.0188 | 1.04 | 4.911 | 10 |
| 166 | O 2 | −0.0200 0.0000 0.0001 | 0.88 | 4.616 | 10 |
| 167 | O 2 | −0.0026 −0.0198 0.0000 | 2.00 | 9.606 | 10 |
| 168 | O 2 | −0.0027 −0.0063 −0.0188 | 1.85 | 9.072 | 10 |
| 169 | O 3 | −0.0200 0.0000 0.0001 | 1.05 | 5.275 | 10 |
| 170 | O 3 | −0.0026 −0.0198 0.0000 | 1.67 | 8.716 | 10 |
| 171 | O 3 | −0.0027 −0.0063 −0.0188 | 1.38 | 7.528 | 10 |
| 172 | O 4 | −0.0200 0.0000 0.0001 | 0.78 | 4.163 | 10 |
| 173 | O 4 | −0.0026 −0.0198 0.0000 | 0.67 | 2.809 | 10 |
| 174 | O 4 | −0.0027 −0.0063 −0.0188 | 1.85 | 8.754 | 10 |
| 175 | O 5 | −0.0200 0.0000 0.0001 | 1.16 | 5.999 | 10 |
| 176 | O 5 | −0.0026 −0.0198 0.0000 | 1.73 | 9.519 | 10 |
| 177 | O 5 | −0.0027 −0.0063 −0.0188 | 1.67 | 8.474 | 10 |
| 178 | O 6 | −0.0200 0.0000 0.0001 | 1.10 | 5.070 | 10 |
| 179 | O 6 | −0.0026 −0.0198 0.0000 | 1.39 | 7.061 | 10 |
| 180 | O 6 | −0.0027 −0.0063 −0.0188 | 0.51 | 2.644 | 10 |
| 181 | O 7 | −0.0200 0.0000 0.0001 | 0.49 | 3.041 | 10 |
| 182 | O 7 | −0.0026 −0.0198 0.0000 | 2.58 | 12.273 | 10 |
| 183 | O 7 | −0.0027 −0.0063 −0.0188 | 2.12 | 10.547 | 10 |
| 184 | O 8 | −0.0200 0.0000 0.0001 | 1.16 | 4.323 | 10 |
| 185 | O 8 | −0.0026 −0.0198 0.0000 | 2.13 | 10.279 | 10 |
| 186 | O 8 | −0.0027 −0.0063 −0.0188 | 1.71 | 7.815 | 10 |
| 187 | O 9 | −0.0200 0.0000 0.0001 | 0.87 | 4.188 | 10 |
| 188 | O 9 | −0.0026 −0.0198 0.0000 | 2.04 | 10.317 | 10 |
| 189 | O 9 | −0.0027 −0.0063 −0.0188 | 0.97 | 5.319 | 10 |
| 190 | O 10 | −0.0200 0.0000 0.0001 | 0.83 | 4.254 | 10 |
| 191 | O 10 | −0.0026 −0.0198 0.0000 | 2.51 | 12.299 | 10 |
| 192 | O 10 | −0.0027 −0.0063 −0.0188 | 1.25 | 6.597 | 10 |
| 193 | O 11 | −0.0200 0.0000 0.0001 | 0.59 | 3.634 | 10 |
| 194 | O 11 | −0.0026 −0.0198 0.0000 | 2.86 | 14.657 | 10 |
| 195 | O 11 | −0.0027 −0.0063 −0.0188 | 1.27 | 6.674 | 10 |
| 196 | O 12 | −0.0200 0.0000 0.0001 | 0.83 | 5.125 | 10 |
| 197 | O 12 | −0.0026 −0.0198 0.0000 | 1.80 | 8.947 | 10 |
| 198 | O 12 | −0.0027 −0.0063 −0.0188 | 1.56 | 6.193 | 10 |
| 199 | O 13 | −0.0200 0.0000 0.0001 | 1.68 | 8.147 | 10 |
| 200 | O 13 | −0.0026 −0.0198 0.0000 | 0.54 | 3.008 | 10 |
| 201 | O 13 | −0.0027 −0.0063 −0.0188 | 0.84 | 3.963 | 10 |
| 202 | O 14 | −0.0200 0.0000 0.0001 | 1.13 | 5.734 | 10 |
| 203 | O 14 | −0.0026 −0.0198 0.0000 | 1.48 | 7.914 | 10 |
| 204 | O 14 | −0.0027 −0.0063 −0.0188 | 1.10 | 5.108 | 10 |
| 205 | O 15 | −0.0200 0.0000 0.0001 | 1.11 | 4.464 | 10 |
| 206 | O 15 | −0.0026 −0.0198 0.0000 | 1.93 | 9.390 | 10 |
| 207 | O 15 | −0.0027 −0.0063 −0.0188 | 1.87 | 9.204 | 10 |
| 208 | O 16 | −0.0200 0.0000 0.0001 | 1.84 | 9.494 | 10 |
| 209 | O 16 | −0.0026 −0.0198 0.0000 | 1.06 | 5.763 | 10 |
| 210 | O 16 | −0.0027 −0.0063 −0.0188 | 0.68 | 3.080 | 10 |
| 211 | O 17 | −0.0200 0.0000 0.0001 | 3.79 | 18.613 | 10 |
| 212 | O 17 | −0.0026 −0.0198 0.0000 | 0.89 | 4.403 | 10 |
| 213 | O 17 | −0.0027 −0.0063 −0.0188 | 1.00 | 4.872 | 10 |
| 214 | O 18 | −0.0200 0.0000 0.0001 | 1.46 | 7.983 | 10 |
| 215 | O 18 | −0.0026 −0.0198 0.0000 | 1.60 | 7.690 | 10 |
| 216 | O 18 | −0.0027 −0.0063 −0.0188 | 0.97 | 5.105 | 10 |
| 217 | Na 19 | −0.0200 0.0000 0.0001 | 0.93 | 5.349 | 10 |
| 218 | Na 19 | −0.0026 −0.0198 0.0000 | 0.84 | 4.225 | 10 |
| 219 | Na 19 | −0.0027 −0.0063 −0.0188 | 0.74 | 4.042 | 10 |
| 220 | Na 20 | −0.0200 0.0000 0.0001 | 0.52 | 3.554 | 10 |
| 221 | Na 20 | −0.0026 −0.0198 0.0000 | 0.90 | 4.352 | 10 |
| 222 | Na 20 | −0.0027 −0.0063 −0.0188 | 1.21 | 6.722 | 10 |
| 223 | Na 21 | −0.0200 0.0000 0.0001 | 0.93 | 3.739 | 10 |
| 224 | Na 21 | −0.0026 −0.0198 0.0000 | 1.11 | 5.293 | 10 |
| 225 | Na 21 | −0.0027 −0.0063 −0.0188 | 1.23 | 6.243 | 10 |
| 226 | Na 22 | −0.0200 0.0000 0.0001 | 0.99 | 4.163 | 10 |
| 227 | Na 22 | −0.0026 −0.0198 0.0000 | 0.90 | 3.819 | 10 |
| 228 | Na 22 | −0.0027 −0.0063 −0.0188 | 0.65 | 3.397 | 10 |
| 229 | Na 23 | −0.0200 0.0000 0.0001 | 1.03 | 5.644 | 10 |
| 230 | Na 23 | −0.0026 −0.0198 0.0000 | 0.61 | 3.474 | 10 |
| 231 | Na 23 | −0.0027 −0.0063 −0.0188 | 0.70 | 2.394 | 10 |
| 232 | Na 24 | −0.0200 0.0000 0.0001 | 0.78 | 5.044 | 10 |
| 233 | Na 24 | −0.0026 −0.0198 0.0000 | 0.67 | 4.151 | 10 |
| 234 | Na 24 | −0.0027 −0.0063 −0.0188 | 0.99 | 4.449 | 10 |
| 235 | Na 25 | −0.0200 0.0000 0.0001 | 0.71 | 3.655 | 10 |
| 236 | Na 25 | −0.0026 −0.0198 0.0000 | 0.79 | 3.352 | 10 |
| 237 | Na 25 | −0.0027 −0.0063 −0.0188 | 0.93 | 4.151 | 10 |
| 238 | K 26 | −0.0200 0.0000 0.0001 | 0.33 | 1.494 | 10 |
| 239 | K 26 | −0.0026 −0.0198 0.0000 | 0.80 | 3.852 | 10 |
| 240 | K 26 | −0.0027 −0.0063 −0.0188 | 0.76 | 3.653 | 10 |
| 241 | K 27 | −0.0200 0.0000 0.0001 | 0.59 | 2.946 | 10 |
| 242 | K 27 | −0.0026 −0.0198 0.0000 | 0.46 | 2.577 | 10 |
| 243 | K 27 | −0.0027 −0.0063 −0.0188 | 0.49 | 2.514 | 10 |
| 244 | K 28 | −0.0200 0.0000 0.0001 | 0.60 | 3.268 | 10 |
| 245 | K 28 | −0.0026 −0.0198 0.0000 | 0.56 | 2.967 | 10 |
| 246 | K 28 | −0.0027 −0.0063 −0.0188 | 0.47 | 2.177 | 10 |
| 247 | K 29 | −0.0200 0.0000 0.0001 | 0.55 | 2.788 | 10 |
| 248 | K 29 | −0.0026 −0.0198 0.0000 | 0.50 | 2.399 | 10 |
| 249 | K 29 | −0.0027 −0.0063 −0.0188 | 0.41 | 2.536 | 10 |
| 250 | K 30 | −0.0200 0.0000 0.0001 | 0.66 | 2.826 | 10 |
| 251 | K 30 | −0.0026 −0.0198 0.0000 | 0.59 | 3.013 | 10 |
| 252 | K 30 | −0.0027 −0.0063 −0.0188 | 0.39 | 2.006 | 10 |
| 253 | K 31 | −0.0200 0.0000 0.0001 | 0.76 | 3.703 | 10 |
| 254 | K 31 | −0.0026 −0.0198 0.0000 | 0.91 | 4.639 | 10 |
| 255 | K 31 | −0.0027 −0.0063 −0.0188 | 0.85 | 4.113 | 10 |
| 256 | K 32 | −0.0200 0.0000 0.0001 | 0.39 | 1.777 | 10 |
| 257 | K 32 | −0.0026 −0.0198 0.0000 | 0.58 | 2.784 | 10 |
| 258 | K 32 | −0.0027 −0.0063 −0.0188 | 0.40 | 1.826 | 10 |
| 259 | Ag 33 | −0.0200 0.0000 0.0001 | 1.34 | 6.500 | 10 |
| 260 | Ag 33 | −0.0026 −0.0198 0.0000 | 0.87 | 4.577 | 10 |
| 261 | Ag 33 | −0.0027 −0.0063 −0.0188 | 0.82 | 4.369 | 10 |
| 262 | Ag 34 | −0.0200 0.0000 0.0001 | 0.59 | 3.167 | 10 |
| 263 | Ag 34 | −0.0026 −0.0198 0.0000 | 1.23 | 6.531 | 10 |
| 264 | Ag 34 | −0.0027 −0.0063 −0.0188 | 0.60 | 2.582 | 10 |
| 265 | Ag 35 | −0.0200 0.0000 0.0001 | 1.32 | 6.734 | 10 |
| 266 | Ag 35 | −0.0026 −0.0198 0.0000 | 0.44 | 2.389 | 10 |
| 267 | Ag 35 | −0.0027 −0.0063 −0.0188 | 0.68 | 3.226 | 10 |
| 268 | Ag 36 | −0.0200 0.0000 0.0001 | 0.71 | 3.612 | 10 |
| 269 | Ag 36 | −0.0026 −0.0198 0.0000 | 1.72 | 7.844 | 10 |
| 270 | Ag 36 | −0.0027 −0.0063 −0.0188 | 0.69 | 3.533 | 10 |
| 271 | Ag 37 | −0.0200 0.0000 0.0001 | 0.72 | 3.628 | 10 |
| 272 | Ag 37 | −0.0026 −0.0198 0.0000 | 1.08 | 6.030 | 10 |
| 273 | Ag 37 | −0.0027 −0.0063 −0.0188 | 1.49 | 7.899 | 10 |
| 274 | Ag 38 | −0.0200 0.0000 0.0001 | 1.05 | 5.607 | 10 |
| 275 | Ag 38 | −0.0026 −0.0198 0.0000 | 0.90 | 4.594 | 10 |
| 276 | Ag 38 | −0.0027 −0.0063 −0.0188 | 0.98 | 5.084 | 10 |
| 277 | Ag 39 | −0.0200 0.0000 0.0001 | 0.93 | 4.608 | 10 |
| 278 | Ag 39 | −0.0026 −0.0198 0.0000 | 0.88 | 4.026 | 10 |
| 279 | Ag 39 | −0.0027 −0.0063 −0.0188 | 1.02 | 4.848 | 10 |
| 280 | Hg 40 | −0.0200 0.0000 0.0001 | 7.41 | 36.735 | 10 |
| 281 | Hg 40 | −0.0026 −0.0198 0.0000 | 1.21 | 6.086 | 10 |
| 282 | Hg 40 | −0.0027 −0.0063 −0.0188 | 0.94 | 5.521 | 10 |
| 283 | Hg 41 | −0.0200 0.0000 0.0001 | 1.25 | 6.317 | 10 |
| 284 | Hg 41 | −0.0026 −0.0198 0.0000 | 3.64 | 17.851 | 10 |
| 285 | Hg 41 | −0.0027 −0.0063 −0.0188 | 1.81 | 10.429 | 10 |
| 286 | Hg 42 | −0.0200 0.0000 0.0001 | 0.57 | 2.152 | 10 |
| 287 | Hg 42 | −0.0026 −0.0198 0.0000 | 2.26 | 10.402 | 10 |
| 288 | Hg 42 | −0.0027 −0.0063 −0.0188 | 2.57 | 12.537 | 10 |
| 289 | Hg 43 | −0.0200 0.0000 0.0001 | 0.41 | 1.889 | 10 |
| 290 | Hg 43 | −0.0026 −0.0198 0.0000 | 0.34 | 1.887 | 10 |
| 291 | Hg 43 | −0.0027 −0.0063 −0.0188 | 0.44 | 2.349 | 10 |
| 292 | Hg 44 | −0.0200 0.0000 0.0001 | 1.06 | 5.413 | 10 |
| 293 | Hg 44 | −0.0026 −0.0198 0.0000 | 5.19 | 26.076 | 10 |
| 294 | Hg 44 | −0.0027 −0.0063 −0.0188 | 1.96 | 10.858 | 10 |
| 295 | Hg 45 | −0.0200 0.0000 0.0001 | 0.36 | 2.203 | 10 |
| 296 | Hg 45 | −0.0026 −0.0198 0.0000 | 0.51 | 2.605 | 10 |
| 297 | Hg 45 | −0.0027 −0.0063 −0.0188 | 0.50 | 2.630 | 10 |
| 298 | Hg 46 | −0.0200 0.0000 0.0001 | 0.61 | 3.056 | 10 |
| 299 | Hg 46 | −0.0026 −0.0198 0.0000 | 0.46 | 2.026 | 10 |
| 300 | Hg 46 | −0.0027 −0.0063 −0.0188 | 0.73 | 4.003 | 10 |
| 301 | Hg 47 | −0.0200 0.0000 0.0001 | 1.04 | 4.054 | 10 |
| 302 | Hg 47 | −0.0026 −0.0198 0.0000 | 3.97 | 20.398 | 10 |
| 303 | Hg 47 | −0.0027 −0.0063 −0.0188 | 3.63 | 18.436 | 10 |
| 304 | Tl 48 | −0.0200 0.0000 0.0001 | 1.72 | 8.958 | 10 |
| 305 | Tl 48 | −0.0026 −0.0198 0.0000 | 2.77 | 13.864 | 10 |
| 306 | Tl 48 | −0.0027 −0.0063 −0.0188 | 1.13 | 5.851 | 10 |
| 307 | Tl 49 | −0.0200 0.0000 0.0001 | 1.68 | 7.314 | 10 |
| 308 | Tl 49 | −0.0026 −0.0198 0.0000 | 3.08 | 15.786 | 10 |
| 309 | Tl 49 | −0.0027 −0.0063 −0.0188 | 1.58 | 7.843 | 10 |
| 310 | Tl 50 | −0.0200 0.0000 0.0001 | 2.61 | 13.151 | 10 |
| 311 | Tl 50 | −0.0026 −0.0198 0.0000 | 1.79 | 8.399 | 10 |
| 312 | Tl 50 | −0.0027 −0.0063 −0.0188 | 1.55 | 7.750 | 10 |
| 313 | Tl 51 | −0.0200 0.0000 0.0001 | 1.44 | 6.953 | 10 |
| 314 | Tl 51 | −0.0026 −0.0198 0.0000 | 1.98 | 9.776 | 10 |
| 315 | Tl 51 | −0.0027 −0.0063 −0.0188 | 2.42 | 11.952 | 10 |
| 316 | Tl 52 | −0.0200 0.0000 0.0001 | 1.08 | 5.764 | 10 |
| 317 | Tl 52 | −0.0026 −0.0198 0.0000 | 1.28 | 6.149 | 10 |
| 318 | Tl 52 | −0.0027 −0.0063 −0.0188 | 1.11 | 5.199 | 10 |
| 319 | Tl 53 | −0.0200 0.0000 0.0001 | 0.74 | 4.192 | 10 |
| 320 | Tl 53 | −0.0026 −0.0198 0.0000 | 2.17 | 10.870 | 10 |
| 321 | Tl 53 | −0.0027 −0.0063 −0.0188 | 2.14 | 10.482 | 10 |
| 322 | Tl 54 | −0.0200 0.0000 0.0001 | 1.50 | 7.405 | 10 |
| 323 | Tl 54 | −0.0026 −0.0198 0.0000 | 1.98 | 10.285 | 10 |
| 324 | Tl 54 | −0.0027 −0.0063 −0.0188 | 1.90 | 9.411 | 10 |

## The run that the report quotes

```
DAV:   4    -0.111749995195E+04    0.21916E-02   -0.30646E-02  9304   0.108E+00    0.426E-01
DAV:   5    -0.111749869435E+04    0.12576E-02   -0.46392E-03  9640   0.429E-01    0.181E-01
DAV:   6    -0.111749869757E+04   -0.32236E-05   -0.13974E-03  9864   0.152E-01    0.143E-01
DAV:   7    -0.111749861584E+04    0.81735E-04   -0.21765E-04 10616   0.756E-02    0.606E-02
DAV:   8    -0.111749855257E+04    0.63270E-04   -0.46850E-05  8944   0.367E-02    0.118E-02
DAV:   9    -0.111749854660E+04    0.59637E-05   -0.99617E-06  5992   0.177E-02    0.729E-03
DAV:  10    -0.111749854627E+04    0.33103E-06   -0.16771E-06  3848   0.803E-03
   1 F= -.11174985E+04 E0= -.11174985E+04  d E =-.248284E-56
```

```
  FREE ENERGIE OF THE ION-ELECTRON SYSTEM (eV)
  ---------------------------------------------------
  free  energy   TOTEN  =     -1117.49854627 eV

  energy  without entropy=    -1117.49854627  energy(sigma->0) =    -1117.49854627
 POSITION                                       TOTAL-FORCE (eV/Angst)
 -----------------------------------------------------------------------------------
      3.81706      9.34734      1.08912        -0.320302      0.081129     -0.058097
      2.70436      5.70929      8.33796        -0.003022      0.003273      0.001115
      8.19692     11.30030     10.62444         0.002415     -0.004052     -0.004448
      5.88862      5.54293      6.40778         0.001833      0.003575      0.003961
      8.31003      2.86385      0.39199         0.000967     -0.009419      0.002409
      5.77036      3.46523      9.25441         0.007858      0.007136     -0.004318
      2.57679      9.17206     10.54313        -0.009058      0.002440      0.002136
      1.65928      3.34455      5.78318         0.012227     -0.001578      0.009273
      4.96683      3.63458      4.06303         0.005679     -0.002564     -0.004711
      9.63455      8.10865      2.74120        -0.007294      0.003370     -0.007370
      8.72185     11.88901      3.83623        -0.004439     -0.004238     -0.004097
     10.87846     11.60865      8.72866        -0.011480      0.006663      0.020993
      2.34669      3.61178      2.07649         0.000986     -0.004292     -0.000593
      4.60456      9.07081      7.29658         0.001538     -0.004868      0.002413
      4.73525      1.55495      1.90042         0.010587      0.000288     -0.000579
      3.49190      6.56766      4.35369        -0.003121     -0.002041      0.005164
      8.89675     10.31296      0.43801        -0.358765      0.081429     -0.057020
      8.57796      4.11360      7.88677        -0.006253      0.003182     -0.003916
      6.99184      1.55401      1.59767        -0.004790      0.009565     -0.000754
      9.84826      4.73822      9.67562        -0.004584      0.014227     -0.023447
      2.79386      4.41160      4.16464         0.004331     -0.000333     -0.002366
      9.23116     13.20304      9.26001         0.000649     -0.002023     -0.010992
      8.87062      7.71964      0.32506        -0.012463     -0.031692      0.017279
      3.75757     10.25485      8.96865        -0.002047     -0.007799      0.010631
      4.04745      6.91406      6.69323        -0.005238      0.007604      0.000906
      4.12591      8.90215      3.59486        -0.001766      0.005524     -0.008673
      2.76464      6.59542      1.68895         0.003574      0.005397     -0.001885
      4.21489      3.65899      7.00240        -0.002193     -0.002475      0.004834
      2.74230      1.46718      0.10709        -0.009097     -0.015211     -0.000493
      7.44562      3.49417      5.32749         0.004234     -0.000801     -0.000389
      6.38756      9.88742      1.23735        -0.015206     -0.002891      0.003365
      1.22444      1.77398      3.63221         0.003830     -0.001412     -0.000123
      8.01355      6.55121      3.16182         0.000913     -0.004814     -0.000769
      6.06836      5.97906      1.12861        -0.003237     -0.003611      0.005875
      6.37542      8.25553      8.25514        -0.001386     -0.001032      0.003713
      5.40080     10.57003      6.05272        -0.000304      0.008945     -0.002528
      9.12985      7.92804      7.33229         0.000971     -0.006162     -0.003633
      8.10148      7.28718     10.10234        -0.004775      0.001261     -0.000689
     10.28196      7.29139      4.84349         0.001010      0.003862      0.002543
      1.91502      9.85893      0.77244         0.739416     -0.152821      0.087457
      2.54568     12.81321      7.24726         0.001020      0.002483     -0.018521
      8.80754      9.85122      9.09725         0.005033      0.009726     -0.000248
      8.17474     11.33444      6.65984         0.001893     -0.002274     -0.000133
      9.11782      9.96356      3.42082        -0.005466     -0.000732      0.018281
      2.26600      9.77379      6.25028        -0.003872      0.000447     -0.002208
      7.20530      8.33668      5.33578         0.000014      0.002619     -0.005304
      2.53964      7.48846      9.36479         0.011825     -0.006320     -0.002189
      4.55844      3.75066      1.69034        -0.003578      0.001731     -0.003463
      9.86739      5.34900      6.67096         0.010611     -0.004246     -0.000447
      5.58775      5.85890      4.20759        -0.000374      0.007124     -0.004282
      9.10021      4.46706      1.69957         0.003346      0.001714      0.001831
      6.15841     12.18708      9.54019        -0.021771      0.010748      0.025503
      4.82984      1.40996      4.07536        -0.008101     -0.000747      0.006100
      6.75303      5.37490      8.47671        -0.002779     -0.005013      0.002901
 -----------------------------------------------------------------------------------
    total drift:                                0.002306      0.009650     -0.015337
```

## Frequencies at the wave vectors that the supercell holds, in THz

Further known sources of error: the phonons' missing dipole–dipole term.
